# Excerpts of the DFT runs: K2Rb2AgHgAs6S18

Calculated with VASP (r²SCAN+rVV10).

The nominal charges in K2Rb2AgHgAs6S18 are K +1, Rb +1, Ag +1, Hg +1, As +5 and S -2.

VASP, the last line of OSZICAR for every state that had DFT:
polymorph F1, state F1-1, 60 atoms: 1 F= -.71092019E+03 E0= -.71092019E+03  d E =-.164835E-18
    E0 / atoms = -710.92019 / 60 = -11.84867 eV
polymorph S5, state S5, 60 atoms: 1 F= -.71090545E+03 E0= -.71090545E+03  d E =-.131561E-36
    E0 / atoms = -710.90545 / 60 = -11.84842 eV
polymorph F1, state F1-16, 60 atoms: 1 F= -.71081789E+03 E0= -.71081789E+03  d E =-.202800E-16
    E0 / atoms = -710.81789 / 60 = -11.84696 eV
polymorph S62, state S62, 60 atoms: 1 F= -.71078182E+03 E0= -.71078182E+03  d E =-.603692E-38
    E0 / atoms = -710.78182 / 60 = -11.84636 eV
polymorph S37, state S37, 60 atoms: 1 F= -.71075951E+03 E0= -.71075951E+03  d E =-.119556E-13
    E0 / atoms = -710.75951 / 60 = -11.84599 eV
polymorph S47, state S47, 60 atoms: 1 F= -.71075193E+03 E0= -.71075193E+03  d E =-.233428E-13
    E0 / atoms = -710.75193 / 60 = -11.84587 eV
polymorph S105, state S105, 60 atoms: 1 F= -.71068775E+03 E0= -.71068775E+03  d E =-.614873E-15
    E0 / atoms = -710.68775 / 60 = -11.84480 eV
polymorph S84, state S84, 60 atoms: 1 F= -.71068701E+03 E0= -.71068701E+03  d E =-.137283-101
    E0 / atoms = -710.68701 / 60 = -11.84478 eV
polymorph S77, state S77, 60 atoms: 1 F= -.71066637E+03 E0= -.71066637E+03  d E =-.676334E-55
    E0 / atoms = -710.66637 / 60 = -11.84444 eV
polymorph F1, state F1-92, 60 atoms: 1 F= -.71066568E+03 E0= -.71066568E+03  d E =-.256191E-57
    E0 / atoms = -710.66568 / 60 = -11.84443 eV
polymorph S47, state S113, 60 atoms: 1 F= -.71065797E+03 E0= -.71065797E+03  d E =-.324656E-67
    E0 / atoms = -710.65797 / 60 = -11.84430 eV
polymorph S164, state S164, 60 atoms: 1 F= -.71065673E+03 E0= -.71065673E+03  d E =-.321235E-21
    E0 / atoms = -710.65673 / 60 = -11.84428 eV
polymorph F1, state F1-333, 60 atoms: 1 F= -.71049828E+03 E0= -.71049828E+03  d E =-.816792E-16
    E0 / atoms = -710.49828 / 60 = -11.84164 eV
polymorph F1, state F1-SQS, 60 atoms: 1 F= -.71012395E+03 E0= -.71012395E+03  d E =-.137138E-56
    E0 / atoms = -710.12395 / 60 = -11.83540 eV
The same for the competing phases that are in no reaction up to 1200 K:
K3AsS3, 28 atoms: 1 F= -.28071657E+03 E0= -.28071657E+03  d E =-.302784E-11
    E0 / atoms = -280.71657 / 28 = -10.02559 eV
Rb3AsS3, 28 atoms: 1 F= -.37278222E+03 E0= -.37278222E+03  d E =-.352953E-17
    E0 / atoms = -372.78222 / 28 = -13.31365 eV
KAg3S2, 24 atoms: 1 F= -.33181927E+03 E0= -.33181927E+03  d E =-.383324E-79
    E0 / atoms = -331.81927 / 24 = -13.82580 eV
KS2 (a lone molecule), 3 atoms: 1 F= -.23884567E+02 E0= -.23884567E+02  d E =-.321920E-14  mag=     1.0000
    E0 / atoms = -23.88457 / 3 = -7.96152 eV
RbS2 (a lone molecule), 3 atoms: 1 F= -.31669444E+02 E0= -.31669444E+02  d E =-.489089E-12  mag=     1.0000
    E0 / atoms = -31.66944 / 3 = -10.55648 eV
As2 (a lone molecule), 2 atoms: 1 F= -.26356302E+02 E0= -.26356302E+02  d E =-.197648E-32
    E0 / atoms = -26.35630 / 2 = -13.17815 eV

VASP's OSZICAR for state F1-1:
       N       E                     dE             d eps       ncg     rms          rms(c)
DAV:   1    -0.711084918537E+03   -0.71108E+03   -0.14990E+01 10766   0.183E+01    0.625E+00
DAV:   2    -0.710951636210E+03    0.13328E+00   -0.23352E+00 12040   0.882E+00    0.193E+01
DAV:   3    -0.710957253515E+03   -0.56173E-02   -0.27705E-01 13806   0.141E+00    0.165E+01
DAV:   4    -0.710956257882E+03    0.99563E-03   -0.47279E-02 15576   0.740E-01    0.708E+00
DAV:   5    -0.710908865744E+03    0.47392E-01   -0.16158E-01 12716   0.358E+00    0.292E+00
DAV:   6    -0.710923063857E+03   -0.14198E-01   -0.15440E-01 12920   0.719E-01    0.300E+00
DAV:   7    -0.710919690905E+03    0.33730E-02   -0.16405E-02 14288   0.915E-01    0.326E+00
DAV:   8    -0.710920702146E+03   -0.10112E-02   -0.66476E-03 13672   0.265E-01    0.282E+00
DAV:   9    -0.710920554459E+03    0.14769E-03   -0.12594E-03 13464   0.982E-02    0.129E+00
DAV:  10    -0.710920577523E+03   -0.23064E-04   -0.35535E-04 11912   0.812E-02    0.728E-01
DAV:  11    -0.710920395789E+03    0.18173E-03   -0.14678E-04  9112   0.753E-02    0.426E-01
DAV:  12    -0.710920195544E+03    0.20025E-03   -0.39570E-04 11320   0.112E-01    0.269E-01
DAV:  13    -0.710920187121E+03    0.84234E-05   -0.21459E-04  8328   0.345E-02    0.261E-01
DAV:  14    -0.710920187292E+03   -0.17120E-06   -0.78991E-06  4712   0.144E-02
   1 F= -.71092019E+03 E0= -.71092019E+03  d E =-.164835E-18

VASP's OUTCAR for state F1-1, positions and forces, with the atoms in the order S S S S S S S S S S S S S S S S S S S S S S S S S S S S S S S S S S S S K K K K As As As As As As As As As As As As Rb Rb Rb Rb Ag Ag Hg Hg:
 POSITION                                       TOTAL-FORCE (eV/Angst)
 -----------------------------------------------------------------------------------
      3.88184     -0.62582     12.32545        -0.003676     -0.017803      0.015407
      2.07071      0.56026      3.92441        -0.010983     -0.004679      0.008107
      2.73206      1.47024     14.46365         0.023824     -0.022320     -0.033808
      0.38063     12.12108      0.03388         0.023682      0.002771     -0.025410
      1.68529     13.69908      6.07274        -0.003007     -0.011785     -0.002563
     -2.11811     13.17693     10.34037        -0.001843      0.001029      0.015975
     -0.31065     10.49406      9.52007         0.019252     -0.010896      0.009705
     -0.09507     11.64608      7.80008        -0.018653      0.005020     -0.007269
      0.53119     12.77696      1.97820        -0.020326      0.022454      0.021142
      2.84530      0.81209      8.83211         0.009846     -0.006723      0.032011
      3.92724      3.16283      1.07950        -0.016640      0.010348      0.034749
      2.91178      1.75392      7.00388        -0.004908      0.036313     -0.021356
      0.68460      3.44583     11.34386         0.004642     -0.002622     -0.006602
      5.88322      5.16539      2.81436        -0.005268      0.003376      0.001867
     -0.68924      5.92682     13.25081         0.023095     -0.023533     -0.022219
     -0.93914      1.16988     14.13321         0.015110     -0.013439     -0.029681
      1.28657      4.05952      5.30730         0.002300     -0.012083     -0.011256
      3.76057      5.07462      9.52853        -0.007457      0.002752     -0.015158
     -0.62942      1.14140      8.95231         0.034809     -0.007410     -0.000622
     -0.61665      2.25151      7.21706        -0.030106     -0.003596     -0.029002
      0.22699      2.76712      0.79329        -0.020252      0.028950      0.034709
     -0.59950      6.40386      8.12367         0.020915     -0.009875     -0.020589
     -0.36456      6.71253     15.12653        -0.013531      0.011962      0.023922
      0.37844      8.54649      4.88931         0.000341      0.023479     -0.009113
     -2.42519     10.14720     12.90204         0.002916     -0.001498     -0.007672
      2.57790      9.05786      1.92448        -0.004567     -0.003172     -0.000672
      4.02544     12.72921      0.04322         0.016634     -0.027370     -0.019713
      2.80964      5.39985     13.07632         0.007834     -0.005744     -0.021899
     -1.78251     10.95388      4.43462         0.013656      0.006209     -0.000354
      1.29186      7.86431     10.85118         0.002136      0.000285     -0.007572
      3.41761      7.16965      7.08242         0.009030     -0.016585      0.011310
      4.05299      7.92734      5.28511        -0.006619      0.004296     -0.003590
      3.08571      6.16337     14.96866        -0.022435      0.029122      0.021629
      3.12452     10.20226      9.45121         0.017256     -0.013637      0.018458
      4.20836     13.34892      1.99976        -0.019251     -0.007301      0.016041
      3.41674     11.19781      7.67579        -0.027393      0.033053     -0.009272
     -1.98586     13.36904     13.40104        -0.001676      0.004337     -0.001953
     -2.21668      7.77020     10.69062        -0.003036      0.002092      0.000142
      2.26319     11.02317      4.40058         0.001232     -0.001325      0.003865
     -1.39364      8.50295      2.32615        -0.000063     -0.001012     -0.001472
      2.01619     -0.09654      1.87554         0.011893     -0.004244     -0.002888
      0.97199     -0.47381      8.42045        -0.008483      0.014904     -0.006666
      1.84322     12.87635      8.08187        -0.003955     -0.015547     -0.015599
      4.36932     -0.16469     14.44278        -0.000811      0.020420     -0.003540
      5.79107      4.51607      0.76832        -0.000932     -0.013509     -0.003640
      4.68672      5.26264      7.53441        -0.006468      0.004568      0.012134
      1.36635      3.38323      7.42203         0.011312     -0.018958      0.006657
      0.85452      4.22486     13.39163        -0.000229      0.006333      0.000544
      1.60267      7.95691     15.06355        -0.004624     -0.007602      0.004047
      1.27396      8.94423      8.91198         0.003706      0.018260      0.016159
     -1.43536      9.40675      5.97502         0.000971     -0.017560     -0.006102
     -2.50905     10.01925     15.05268        -0.001999      0.013718      0.009187
      5.73431      1.61955      3.93242         0.003392      0.001935      0.002573
      4.38364      2.62303     11.50466         0.001020      0.004520      0.000815
      2.24674      5.74644      2.49579        -0.000600     -0.002911     -0.003599
      1.29958     10.63752     12.52950        -0.001074     -0.003291     -0.004326
      2.76595     13.60434     10.91099         0.004554      0.000998      0.012149
     -0.56673     12.97071      5.14994        -0.002943      0.012397     -0.010899
      1.10795      5.46329      9.89091        -0.001806     -0.001714      0.001405
      0.67455      6.35325      5.77059        -0.009745     -0.016157      0.031368
 -----------------------------------------------------------------------------------
    total drift:                                0.008497     -0.006553     -0.015738
